# Searches of neighbouring compositions: LiLaYGe3Se9Cl

DFT here is VASP in r²SCAN+rVV10. “The potential” is a learned interatomic potential.

Li2LaY2Ge4Se13Cl, as DFT relaxed it:
P1; a 10.664, b 11.626, c 11.922, α 91.0, β 115.5, γ 116.9
Li 0.349 0.897 0.370
Li 0.128 0.189 0.885
Li 0.521 0.491 0.090
Li 0.528 0.604 0.346
La 0.954 0.443 0.979
La 0.249 0.440 0.526
Y 0.060 0.008 0.511
Y 0.186 0.719 0.697
Y 0.205 0.933 0.037
Y 0.680 0.393 0.575
Ge 0.829 0.890 0.088
Ge 0.377 0.702 0.065
Ge 0.775 0.785 0.761
Ge 0.988 0.678 0.342
Ge 0.698 0.268 0.185
Ge 0.924 0.234 0.603
Ge 0.276 0.274 0.265
Ge 0.516 0.180 0.855
Se 0.343 0.995 0.674
Se 0.598 0.598 0.579
Se 0.243 0.702 0.476
Se 0.063 0.888 0.290
Se 0.906 0.712 0.488
Se 0.610 0.865 0.768
Se 0.333 0.225 0.469
Se 0.013 0.938 0.761
Se 0.233 0.481 0.937
Se 0.438 0.653 0.789
Se 0.391 0.873 0.957
Se 0.223 0.717 0.156
Se 0.632 0.740 0.208
Se 0.807 0.506 0.147
Se 0.082 0.103 0.071
Se 0.747 0.178 0.012
Se 0.607 0.383 0.797
Se 0.416 0.202 0.995
Se 0.193 0.432 0.256
Se 0.869 0.734 0.963
Se 0.542 0.394 0.301
Se 0.771 0.031 0.432
Se 0.925 0.133 0.330
Se 0.941 0.419 0.515
Se 0.780 0.210 0.711
Se 0.184 0.258 0.698
Cl 0.960 0.594 0.777
Cl 0.439 0.064 0.274
Li has 4 or 5 Se/Cl at 2.30–3.04 Å; La has 8 Se/Cl at 3.01–3.43 Å; Y has 7 or 8 Se/Cl at 2.62–3.29 Å; Ge has 3 or 4 Se at 2.33–2.97 Å; Se–Se contacts of 2.36–2.41 Å.

The relaxation of Li2LaY2Ge4Se13Cl on the coarser k-mesh, printed by the script:
step   energy/eV  volume/Å³  force/(eV/Å)  pressure/GPa  cycles
   1  -693.58553   1124.494         0.175         1.111      10
   2  -693.63325    1147.13        0.1815         0.463      17
   3  -693.63478   1154.031        0.2409        -0.013      20
   4  -693.65528   1148.389        0.0641        -0.125      14
   5  -693.66302   1148.746        0.0172          0.05      13

VASP's OSZICAR for Li2LaY2Ge4Se13Cl, on the final 3×3×3 k-mesh:
       N       E                     dE             d eps       ncg     rms          rms(c)
DAV:   1    -0.693781047088E+03   -0.69378E+03   -0.10162E+01 10408   0.153E+01    0.378E+00
DAV:   2    -0.693674609311E+03    0.10644E+00   -0.10626E+00 12328   0.721E+00    0.296E+00
DAV:   3    -0.693663480494E+03    0.11129E-01   -0.26711E-01 12720   0.238E+00    0.210E+00
DAV:   4    -0.693664428317E+03   -0.94782E-03   -0.41353E-02 12856   0.982E-01    0.124E+00
DAV:   5    -0.693666474467E+03   -0.20462E-02   -0.19155E-02 12632   0.634E-01    0.512E-01
DAV:   6    -0.693666724932E+03   -0.25047E-03   -0.41234E-03 12912   0.372E-01    0.184E-01
DAV:   7    -0.693666821472E+03   -0.96540E-04   -0.84859E-04 12936   0.147E-01    0.772E-02
DAV:   8    -0.693666824641E+03   -0.31685E-05   -0.14965E-04 10200   0.835E-02    0.375E-02
DAV:   9    -0.693666815844E+03    0.87970E-05   -0.23803E-05  5664   0.461E-02
   1 F= -.69366682E+03 E0= -.69366682E+03  d E =-.110862E-22

LiLaYGe4Se11Cl, as DFT relaxed it:
P1; a 7.202, b 7.203, c 10.213, α 81.4, β 87.8, γ 78.5
Li 0.419 0.352 0.913
La 0.577 0.699 0.179
Y 0.101 0.236 0.204
Ge 0.090 0.774 0.850
Ge 0.423 0.896 0.587
Ge 0.769 0.575 0.820
Ge 0.675 0.199 0.374
Se 0.191 0.046 0.733
Se 0.832 0.974 0.242
Se 0.754 0.874 0.903
Se 0.290 0.886 0.384
Se 0.525 0.561 0.675
Se 0.227 0.605 0.051
Se 0.061 0.553 0.704
Se 0.858 0.440 0.377
Se 0.766 0.345 0.008
Se 0.376 0.391 0.328
Se 0.678 0.056 0.598
Cl 0.351 0.069 0.043
Li has 4 Se/Cl at 2.39–2.83 Å; La has 8 Se/Cl at 3.00–3.34 Å; Y has 7 Se/Cl at 2.62–3.15 Å; Ge has 4 Se at 2.33–2.45 Å.

The relaxation of LiLaYGe4Se11Cl on the coarser k-mesh, printed by the script:
step   energy/eV  volume/Å³  force/(eV/Å)  pressure/GPa  cycles
   1  -286.69971    503.993        0.2016         1.061      10
   2  -286.71289     514.12        0.2068          0.57      14
   3  -286.72896    514.314         0.021        -0.035      12
   4  -286.72931     513.36        0.0169         0.047      13

VASP's OSZICAR for LiLaYGe4Se11Cl, on the final 4×4×3 k-mesh:
       N       E                     dE             d eps       ncg     rms          rms(c)
DAV:   1    -0.286774982594E+03   -0.28677E+03   -0.38439E+00  8832   0.159E+01    0.218E+00
DAV:   2    -0.286739225456E+03    0.35757E-01   -0.46404E-01 10480   0.670E+00    0.212E+00
DAV:   3    -0.286737951865E+03    0.12736E-02   -0.73280E-02  9824   0.200E+00    0.125E+00
DAV:   4    -0.286737647560E+03    0.30430E-03   -0.15146E-02 10584   0.103E+00    0.566E-01
DAV:   5    -0.286738335343E+03   -0.68778E-03   -0.47569E-03  8800   0.432E-01    0.185E-01
DAV:   6    -0.286738340893E+03   -0.55501E-05   -0.66558E-04 10536   0.227E-01    0.129E-01
DAV:   7    -0.286738336268E+03    0.46251E-05   -0.15496E-04  8576   0.556E-02    0.531E-02
DAV:   8    -0.286738330969E+03    0.52991E-05   -0.15166E-05  5672   0.547E-02
   1 F= -.28673833E+03 E0= -.28673833E+03  d E =-.109934E-39

Li2La2YGe4Se13Cl, as DFT relaxed it:
P1; a 7.202, b 9.547, c 9.971, α 76.2, β 83.8, γ 69.3
Li 0.721 0.847 0.394
Li 0.171 0.026 0.505
La 0.696 0.502 0.661
La 0.987 0.073 0.036
Y 0.244 0.498 0.218
Ge 0.996 0.751 0.758
Ge 0.329 0.310 0.919
Ge 0.638 0.690 0.073
Ge 0.757 0.305 0.350
Se 0.279 0.211 0.153
Se 0.328 0.784 0.175
Se 0.876 0.753 0.164
Se 0.094 0.281 0.796
Se 0.006 0.660 0.560
Se 0.000 0.364 0.438
Se 0.082 0.962 0.762
Se 0.889 0.045 0.347
Se 0.461 0.396 0.471
Se 0.658 0.763 0.828
Se 0.646 0.194 0.832
Se 0.683 0.418 0.108
Se 0.279 0.576 0.898
Cl 0.456 0.794 0.510
Li has 4 Se/Cl at 2.28–2.95 Å; La has 8 Se/Cl at 2.86–3.59 Å; Y has 7 Se at 2.89–3.12 Å; Ge has 4 Se at 2.32–2.45 Å.

The relaxation of Li2La2YGe4Se13Cl on the coarser k-mesh, printed by the script:
step   energy/eV  volume/Å³  force/(eV/Å)  pressure/GPa  cycles
   1  -356.03376    611.305        0.1625         1.104      11
   2  -356.05167    623.604         0.158         0.557      22
   3   -356.0844    622.797        0.0432         0.005      13
   4  -356.08544    622.796        0.0195         0.011      15
   5  -356.20884    622.796        0.1306        -0.032      12
   6  -356.18993    610.413        0.1245         0.529      11
   7  -356.21647    621.485         0.028         0.316      12
   8  -356.21206    625.895        0.0655        -0.145      14
   9  -356.21584    624.297        0.0133        -0.093      13
  10  -356.21677    622.616        0.0195        -0.017      14

VASP's OSZICAR for Li2La2YGe4Se13Cl, on the final 4×3×3 k-mesh:
       N       E                     dE             d eps       ncg     rms          rms(c)
DAV:   1    -0.356240351621E+03   -0.35624E+03   -0.50454E+00  7808   0.161E+01    0.308E+00
DAV:   2    -0.356225146002E+03    0.15206E-01   -0.73501E-01  9104   0.763E+00    0.255E+00
DAV:   3    -0.356217534698E+03    0.76113E-02   -0.10441E-01  8976   0.206E+00    0.180E+00
DAV:   4    -0.356214453020E+03    0.30817E-02   -0.50569E-02  8776   0.151E+00    0.482E-01
DAV:   5    -0.356217239438E+03   -0.27864E-02   -0.23697E-02  9040   0.693E-01    0.382E-01
DAV:   6    -0.356216965794E+03    0.27364E-03   -0.17254E-03  9088   0.359E-01    0.364E-01
DAV:   7    -0.356216810218E+03    0.15558E-03   -0.11975E-03  8040   0.134E-01    0.139E-01
DAV:   8    -0.356216794606E+03    0.15612E-04   -0.33090E-04  8840   0.126E-01    0.561E-02
DAV:   9    -0.356216791746E+03    0.28600E-05   -0.27443E-05  4888   0.395E-02
   1 F= -.35621679E+03 E0= -.35621679E+03  d E =-.708671E-43

LiYSe2, as DFT relaxed it:
R-3m; a 4.049, b 4.049, c 19.334, α 90.0, β 90.0, γ 120.0
Li 3b 0.667 0.333 0.833
Y 3a 0.000 0.000 0.000
Se 6c 0.000 0.000 0.751
Li has 6 Se at 2.83 Å; Y has 6 Se at 2.85 Å.

The relaxation of LiYSe2 on the coarser k-mesh, printed by the script:
step  energy/eV  volume/Å³  force/(eV/Å)  pressure/GPa  cycles
   1  -60.33042     92.125        0.0451        -0.418      12
   2  -60.32877     90.295        0.0443         0.518      10
   3  -60.33131     91.489        0.0064         0.038      11

VASP's OSZICAR for LiYSe2, on the final 7×7×4 k-mesh:
       N       E                     dE             d eps       ncg     rms          rms(c)
DAV:   1    -0.605089305495E+02   -0.60509E+02   -0.12545E+00  3648   0.663E+00    0.320E+00
DAV:   2    -0.603436096530E+02    0.16532E+00   -0.29790E-01  3496   0.255E+00    0.126E+00
DAV:   3    -0.603380264018E+02    0.55833E-02   -0.43636E-02  4048   0.108E+00    0.383E-01
DAV:   4    -0.603385726680E+02   -0.54627E-03   -0.55811E-03  4240   0.333E-01    0.306E-01
DAV:   5    -0.603384868944E+02    0.85774E-04   -0.40931E-04  4512   0.129E-01    0.751E-02
DAV:   6    -0.603384483293E+02    0.38565E-04   -0.13962E-04  5200   0.656E-02    0.664E-02
DAV:   7    -0.603384438791E+02    0.44502E-05   -0.82249E-06  3932   0.133E-02    0.106E-02
DAV:   8    -0.603384341306E+02    0.97486E-05   -0.26500E-06  3848   0.972E-03    0.259E-02
DAV:   9    -0.603384330979E+02    0.10326E-05   -0.31627E-07  2212   0.312E-03
   1 F= -.60338433E+02 E0= -.60338433E+02  d E =-.215621E-47

The lowest of them:
P1; a 11.722, b 11.946, c 12.424, α 91.0, β 117.7, γ 99.2
Li 0.472 0.429 0.079
Li 0.334 0.991 0.896
Li 0.705 0.623 0.090
Li 0.559 0.868 0.460
La 0.317 0.600 0.673
La 0.711 0.163 0.050
La 0.858 0.458 0.491
La 0.891 0.979 0.433
Y 0.942 0.914 0.027
Y 0.931 0.460 0.062
Y 0.235 0.253 0.667
Y 0.767 0.680 0.707
Ge 0.132 0.456 0.824
Ge 0.085 0.666 0.328
Ge 0.243 0.995 0.408
Ge 0.986 0.014 0.775
Ge 0.585 0.835 0.825
Ge 0.587 0.324 0.816
Ge 0.576 0.612 0.316
Ge 0.290 0.676 0.090
Ge 0.579 0.119 0.292
Ge 0.256 0.179 0.159
Se 0.573 0.417 0.302
Se 0.589 0.929 0.280
Se 0.881 0.556 0.274
Se 0.789 0.021 0.604
Se 0.519 0.753 0.622
Se 0.146 0.828 0.472
Se 0.781 0.715 0.477
Se 0.791 0.213 0.334
Se 0.427 0.154 0.089
Se 0.391 0.669 0.318
Se 0.402 0.808 0.854
Se 0.082 0.618 0.717
Se 0.454 0.148 0.807
Se 0.445 0.396 0.641
Se 0.133 0.024 0.695
Se 0.476 0.036 0.529
Se 0.223 0.521 0.402
Se 0.341 0.438 0.855
Se 0.135 0.136 0.424
Se 0.006 0.835 0.851
Se 0.996 0.297 0.683
Se 0.106 0.412 0.495
Se 0.723 0.009 0.861
Se 0.733 0.714 0.926
Se 0.661 0.408 0.019
Se 0.790 0.282 0.859
Se 0.065 0.700 0.138
Se 0.182 0.458 0.037
Se 0.040 0.134 0.954
Se 0.218 0.972 0.207
Se 0.511 0.196 0.431
Se 0.528 0.667 0.122
Cl 0.703 0.475 0.605
Cl 0.842 0.963 0.176
Cl 0.976 0.278 0.176
Cl 0.915 0.565 0.874
Li has 4 or 5 Se at 2.42–2.80 Å; La has 7 or 8 Se/Cl at 2.81–3.57 Å; Y has 6 or 7 Se/Cl at 2.57–3.19 Å; Ge has 3 or 4 Se at 2.29–3.01 Å; Se–Se contacts of 2.37–2.42 Å.

The lowest states of the two searches for LiLaYGe4Se11Cl, in the potential:
group  atoms  Å³/atom  meV/atom
P1        19    26.53       0.0
P1        19    26.38       0.2
P1        38    26.46       0.3
P1        38    26.45      11.2
P1        38    26.53      11.6
P1        19    26.87      16.4
P1        38    26.61      19.0
P1        38    26.79      19.5
P1        19    26.25      20.0
P1        38    26.46      20.3
P1        38    26.46      20.4
P1        38    26.49      20.5

The lowest of them:
P1; a 7.158, b 7.159, c 10.147, α 81.6, β 87.7, γ 78.5
Li 0.419 0.348 0.913
La 0.577 0.698 0.179
Y 0.101 0.238 0.203
Ge 0.090 0.774 0.850
Ge 0.423 0.897 0.587
Ge 0.768 0.577 0.820
Ge 0.675 0.199 0.374
Se 0.190 0.047 0.733
Se 0.833 0.974 0.242
Se 0.755 0.874 0.904
Se 0.289 0.887 0.384
Se 0.523 0.562 0.675
Se 0.228 0.604 0.049
Se 0.060 0.554 0.703
Se 0.858 0.441 0.378
Se 0.765 0.347 0.008
Se 0.375 0.390 0.330
Se 0.679 0.055 0.598
Cl 0.352 0.067 0.043
Li has 4 Se/Cl at 2.36–2.82 Å; La has 8 Se/Cl at 2.99–3.30 Å; Y has 7 Se/Cl at 2.61–3.13 Å; Ge has 4 Se at 2.32–2.43 Å.

The lowest states of the two searches for LiLaY2Ge5Se14Cl2, in the potential:
group  atoms  Å³/atom  meV/atom
P1        50    27.53       0.0
P1        50    27.61       3.3
P1        50    27.39       4.2
P1        50    27.46       4.6
P1        25    28.02       5.6
P1        50    27.51       5.9
P1        25    26.45       6.6
P1        25    26.30      10.7
P1        25    26.34      10.7
P1        50    26.27      10.7
P1        50    26.28      11.0
P1        50    26.36      11.1

The lowest of them:
P1; a 10.924, b 11.575, c 12.414, α 104.9, β 111.3, γ 96.3
Li 0.940 0.722 0.408
Li 0.225 0.258 0.986
La 0.668 0.926 0.282
La 0.135 0.436 0.751
Y 0.251 0.530 0.487
Y 0.908 0.051 0.717
Y 0.762 0.035 0.002
Y 0.434 0.546 0.231
Ge 0.824 0.277 0.894
Ge 0.991 0.576 0.988
Ge 0.448 0.289 0.383
Ge 0.465 0.710 0.856
Ge 0.194 0.769 0.748
Ge 0.323 0.773 0.387
Ge 0.479 0.076 0.494
Ge 0.948 0.792 0.873
Ge 0.967 0.199 0.354
Ge 0.688 0.253 0.257
Se 0.263 0.360 0.276
Se 0.380 0.781 0.222
Se 0.669 0.793 0.021
Se 0.048 0.604 0.578
Se 0.880 0.319 0.222
Se 0.626 0.420 0.369
Se 0.110 0.641 0.311
Se 0.480 0.667 0.486
Se 0.799 0.195 0.434
Se 0.812 0.470 0.009
Se 0.412 0.076 0.288
Se 0.646 0.966 0.526
Se 0.036 0.790 0.077
Se 0.933 0.001 0.232
Se 0.760 0.866 0.783
Se 0.860 0.288 0.721
Se 0.170 0.297 0.517
Se 0.558 0.075 0.097
Se 0.394 0.839 0.731
Se 0.111 0.927 0.844
Se 0.619 0.148 0.834
Se 0.988 0.169 0.984
Se 0.282 0.702 0.920
Se 0.290 0.960 0.496
Se 0.906 0.576 0.779
Se 0.171 0.478 0.016
Se 0.517 0.288 0.587
Se 0.412 0.510 0.727
Cl 0.934 0.928 0.510
Cl 0.691 0.673 0.279
Cl 0.445 0.378 0.051
Cl 0.162 0.189 0.771
Li has 4 Se/Cl at 2.37–2.78 Å; La has 8 or 9 Se/Cl at 2.95–3.47 Å; Y has 6 or 7 Se/Cl at 2.61–2.99 Å; Ge has 4 Se at 2.30–2.43 Å.

The lowest states of the two searches for LiLa2YGe5Se14Cl2, in the potential:
group  atoms  Å³/atom  meV/atom
P1        50    27.41       0.0
P1        25    27.37       0.0
P1        50    27.39       0.1
P1        50    27.32       0.1
P1        50    27.34       0.4
P1        50    27.28       0.4
P1        25    26.55       6.7
P1        50    26.57       6.9
P1        50    26.58       7.0
P1        50    26.58       7.1
P1        50    26.57       7.3
P1        25    26.62       7.6

The lowest of them:
P1; a 8.348, b 11.673, c 14.462, α 100.2, β 96.7, γ 94.5
Li 0.848 0.757 0.188
Li 0.812 0.777 0.703
La 0.072 0.671 0.474
La 0.624 0.043 0.994
La 0.357 0.813 0.754
La 0.104 0.672 0.977
Y 0.614 0.047 0.494
Y 0.407 0.821 0.259
Ge 0.184 0.019 0.065
Ge 0.547 0.674 0.026
Ge 0.554 0.195 0.249
Ge 0.896 0.333 0.264
Ge 0.942 0.297 0.018
Ge 0.167 0.017 0.546
Ge 0.525 0.677 0.520
Ge 0.536 0.191 0.741
Ge 0.885 0.325 0.763
Ge 0.934 0.302 0.517
Se 0.956 0.099 0.462
Se 0.794 0.596 0.037
Se 0.811 0.127 0.220
Se 0.403 0.081 0.329
Se 0.386 0.628 0.364
Se 0.378 0.185 0.102
Se 0.358 0.605 0.119
Se 0.669 0.295 0.999
Se 0.619 0.866 0.124
Se 0.638 0.399 0.275
Se 0.106 0.883 0.156
Se 0.082 0.391 0.166
Se 0.256 0.882 0.430
Se 0.081 0.390 0.409
Se 0.984 0.093 0.966
Se 0.771 0.605 0.556
Se 0.794 0.120 0.718
Se 0.386 0.088 0.829
Se 0.401 0.621 0.874
Se 0.371 0.178 0.589
Se 0.334 0.595 0.607
Se 0.660 0.292 0.500
Se 0.577 0.875 0.611
Se 0.628 0.394 0.771
Se 0.070 0.891 0.638
Se 0.073 0.388 0.668
Se 0.293 0.890 0.954
Se 0.078 0.383 0.905
Cl 0.922 0.639 0.292
Cl 0.690 0.866 0.372
Cl 0.030 0.693 0.783
Cl 0.689 0.855 0.853
Li has 4 or 5 Se/Cl at 2.28–2.79 Å; La has 7 or 8 Se/Cl at 2.72–3.39 Å; Y has 7 or 8 Se/Cl at 2.67–3.37 Å; Ge has 4 Se at 2.26–2.43 Å.

The lowest states of the two searches for Li2LaY2Ge4Se13Cl, in the potential:
group  atoms  Å³/atom  meV/atom
P1        46    24.45       0.0
P1        46    24.31       0.1
P1        46    24.06       1.0
P1        46    24.36       4.3
P1        46    24.34       4.4
P1        46    24.36       4.5
P1        23    26.15      10.5
P1        23    25.43      11.3
P1        46    25.27      12.2
P1        46    25.34      13.6
P1        23    25.30      13.6
P1        23    25.39      14.2

The lowest of them:
P1; a 10.600, b 11.546, c 11.823, α 90.9, β 115.5, γ 116.9
Li 0.351 0.898 0.372
Li 0.130 0.189 0.887
Li 0.521 0.492 0.087
Li 0.521 0.603 0.343
La 0.954 0.443 0.979
La 0.250 0.440 0.527
Y 0.060 0.007 0.512
Y 0.185 0.717 0.697
Y 0.205 0.933 0.038
Y 0.679 0.392 0.575
Ge 0.825 0.889 0.086
Ge 0.378 0.703 0.065
Ge 0.775 0.785 0.760
Ge 0.988 0.677 0.341
Ge 0.700 0.267 0.187
Ge 0.926 0.235 0.604
Ge 0.275 0.273 0.264
Ge 0.516 0.179 0.855
Se 0.344 0.993 0.673
Se 0.597 0.599 0.577
Se 0.243 0.702 0.477
Se 0.062 0.888 0.288
Se 0.905 0.711 0.488
Se 0.613 0.869 0.767
Se 0.332 0.224 0.469
Se 0.015 0.937 0.762
Se 0.232 0.482 0.934
Se 0.442 0.657 0.790
Se 0.392 0.874 0.957
Se 0.224 0.717 0.157
Se 0.633 0.741 0.209
Se 0.806 0.504 0.145
Se 0.080 0.102 0.070
Se 0.747 0.177 0.012
Se 0.606 0.383 0.797
Se 0.416 0.201 0.996
Se 0.192 0.432 0.255
Se 0.868 0.734 0.962
Se 0.542 0.394 0.300
Se 0.772 0.031 0.434
Se 0.927 0.134 0.331
Se 0.941 0.420 0.516
Se 0.781 0.211 0.712
Se 0.185 0.257 0.699
Cl 0.959 0.594 0.777
Cl 0.440 0.065 0.276
Li has 4 or 5 Se/Cl at 2.29–3.02 Å; La has 8 Se/Cl at 2.98–3.40 Å; Y has 7 or 8 Se/Cl at 2.62–3.24 Å; Ge has 3 or 4 Se at 2.32–2.94 Å; Se–Se contacts of 2.36–2.40 Å.

The lowest states of the two searches for Li2La2YGe4Se13Cl, in the potential:
group  atoms  Å³/atom  meV/atom
P1        23    26.58       0.0
P1        46    26.61       0.5
P1        23    26.66       0.6
P1        46    26.80       0.9
P1        46    26.82       1.2
P1        23    27.00       1.3
P1        23    26.99       1.3
P1        46    27.02       2.7
P1        46    26.67       2.8
P1        46    26.58       2.9
P1        46    26.57       3.0
P1        46    26.74       3.4

The lowest of them:
P1; a 7.150, b 9.487, c 9.914, α 76.3, β 83.8, γ 69.4
Li 0.722 0.848 0.396
Li 0.172 0.027 0.505
La 0.694 0.503 0.661
La 0.986 0.073 0.035
Y 0.244 0.498 0.219
Ge 0.998 0.750 0.758
Ge 0.327 0.311 0.918
Ge 0.639 0.689 0.073
Ge 0.757 0.305 0.349
Se 0.274 0.212 0.152
Se 0.328 0.784 0.175
Se 0.877 0.754 0.163
Se 0.092 0.283 0.794
Se 0.008 0.659 0.560
Se 0.999 0.365 0.438
Se 0.083 0.961 0.762
Se 0.892 0.044 0.346
Se 0.461 0.394 0.471
Se 0.660 0.761 0.829
Se 0.644 0.195 0.831
Se 0.681 0.417 0.108
Se 0.281 0.576 0.899
Cl 0.455 0.795 0.509
Li has 4 Se/Cl at 2.26–2.94 Å; La has 8 Se/Cl at 2.85–3.55 Å; Y has 7 Se at 2.87–3.09 Å; Ge has 4 Se at 2.30–2.43 Å.
